# Searches of neighbouring compositions: KRb3Ca6Au2F18

DFT here is VASP in r²SCAN+rVV10. “The potential” is a learned interatomic potential.

RbAuF3, as DFT relaxed it:
P21; a 3.960, b 6.810, c 13.891, α 90.0, β 92.7, γ 90.0
Rb 2a 0.528 0.861 0.085
Rb 2a 0.273 0.225 0.595
Au 2a 0.149 0.192 0.311
Au 2a 0.927 0.903 0.834
F 2a 0.977 0.068 0.959
F 2a 0.230 0.007 0.428
F 2a 0.057 0.959 0.233
F 2a 0.273 0.062 0.776
F 2a 0.765 0.920 0.606
F 2a 0.573 0.751 0.892
Rb has 8 or 9 F at 2.71–3.21 Å; Au has 3 F at 1.95–2.07 Å; Au–Au contacts of 2.48 Å.

The relaxation of RbAuF3 on the coarser k-mesh, printed by the script:
step   energy/eV  volume/Å³  force/(eV/Å)  pressure/GPa  cycles
   1  -333.65019    375.555        0.3951         1.329      11
   2   -333.6419    368.082        0.4021         1.909      18
   3  -333.70848    373.068        0.0391         0.129      18
   4  -333.70939    374.203        0.0173         -0.03      20

VASP's OSZICAR for RbAuF3, on the final 6×4×2 k-mesh:
       N       E                     dE             d eps       ncg     rms          rms(c)
DAV:   1    -0.333903805688E+03   -0.33390E+03   -0.74355E+00 10128   0.193E+01    0.751E+01
DAV:   2    -0.333749301726E+03    0.15450E+00   -0.10473E+00 11416   0.120E+01    0.450E+01
DAV:   3    -0.333710978107E+03    0.38324E-01   -0.34484E-01 11448   0.515E+00    0.772E+00
DAV:   4    -0.333709341088E+03    0.16370E-02   -0.75920E-02 11480   0.252E+00    0.363E+00
DAV:   5    -0.333709258332E+03    0.82756E-04   -0.24699E-02 11672   0.129E+00    0.235E+00
DAV:   6    -0.333709451478E+03   -0.19315E-03   -0.62548E-03 11648   0.841E-01    0.123E+00
DAV:   7    -0.333709527960E+03   -0.76482E-04   -0.21678E-03 11712   0.324E-01    0.776E-01
DAV:   8    -0.333709558407E+03   -0.30448E-04   -0.61908E-04 11624   0.212E-01    0.698E-02
DAV:   9    -0.333709575781E+03   -0.17374E-04   -0.16466E-04 11680   0.833E-02    0.274E-02
DAV:  10    -0.333709580626E+03   -0.48452E-05   -0.48291E-05  6112   0.584E-02
   1 F= -.33370958E+03 E0= -.33370958E+03  d E =-.145991E-41

KAuF3, as DFT relaxed it:
P1; a 3.895, b 6.499, c 13.497, α 90.0, β 89.1, γ 90.0
K 0.408 0.399 0.344
K 0.114 0.065 0.844
K 0.222 0.565 0.670
K 0.926 0.899 0.170
Au 0.510 0.378 0.067
Au 0.748 0.109 0.591
Au 0.588 0.609 0.923
Au 0.825 0.877 0.446
F 0.113 0.956 0.655
F 0.224 0.456 0.858
F 0.711 0.292 0.715
F 0.426 0.609 0.157
F 0.736 0.643 0.533
F 0.600 0.143 0.981
F 0.422 0.172 0.183
F 0.626 0.792 0.799
F 0.948 0.768 0.987
F 0.912 0.671 0.330
F 0.388 0.268 0.527
F 0.908 0.109 0.356
K has 7 or 8 F at 2.58–2.87 Å; Au has 3 F at 1.95–2.08 Å; Au–Au contacts of 2.48 Å.

The relaxation of KAuF3 on the coarser k-mesh, printed by the script:
step   energy/eV  volume/Å³  force/(eV/Å)  pressure/GPa  cycles
   1  -302.90669    347.661         0.422         1.277       8
   2  -302.90606    340.742        0.4217         1.886      15
   3  -302.96985    344.386         0.039          0.04      13
   4  -302.97149    343.641        0.0173        -0.032      12
   5  -302.97328    342.595        0.0364        -0.054      11
   6  -302.97459    342.064        0.0432         -0.04      10
   7  -302.97593    341.804        0.0227        -0.005      10
   8  -302.97623    341.454        0.0214         0.001      11
   9  -302.97635    341.625        0.0152         0.031      11

VASP's OSZICAR for KAuF3, on the final 6×4×2 k-mesh:
       N       E                     dE             d eps       ncg     rms          rms(c)
DAV:   1    -0.303001720711E+03   -0.30300E+03   -0.41789E+00 10989   0.164E+01    0.820E+00
DAV:   2    -0.302976110404E+03    0.25610E-01   -0.24789E-01 12848   0.562E+00    0.444E+00
DAV:   3    -0.302977020389E+03   -0.90998E-03   -0.61815E-02 12882   0.192E+00    0.187E+00
DAV:   4    -0.302976944563E+03    0.75827E-04   -0.54371E-03 13720   0.924E-01    0.326E-01
DAV:   5    -0.302976501933E+03    0.44263E-03   -0.13333E-03 12984   0.558E-01    0.184E-01
DAV:   6    -0.302976559982E+03   -0.58048E-04   -0.76081E-04 13104   0.197E-01    0.824E-02
DAV:   7    -0.302976540844E+03    0.19138E-04   -0.13716E-04 12360   0.116E-01    0.242E-02
DAV:   8    -0.302976545661E+03   -0.48170E-05   -0.46079E-06  5048   0.376E-02
   1 F= -.30297655E+03 E0= -.30297655E+03  d E =-.178793E-34

AuF, as DFT relaxed it:
P1; a 7.198, b 7.743, c 9.661, α 66.6, β 87.7, γ 82.8
Au 0.203 0.227 0.530
Au 0.881 0.777 0.021
Au 0.891 0.533 0.871
Au 0.219 0.553 0.021
Au 0.692 0.760 0.481
Au 0.533 0.760 0.866
Au 0.263 0.150 0.170
Au 0.897 0.375 0.171
Au 0.185 0.743 0.514
Au 0.905 0.132 0.016
Au 0.536 0.613 0.164
Au 0.243 0.294 0.877
Au 0.698 0.230 0.559
Au 0.569 0.354 0.020
Au 0.221 0.896 0.028
Au 0.564 0.007 0.016
F 0.033 0.896 0.336
F 0.345 0.602 0.690
F 0.879 0.187 0.415
F 0.512 0.262 0.700
F 0.634 0.993 0.306
F 0.753 0.526 0.660
F 0.304 0.084 0.411
F 0.108 0.370 0.648
F 0.137 0.445 0.343
F 0.266 0.005 0.714
F 0.772 0.632 0.349
F 0.601 0.883 0.618
F 0.525 0.364 0.387
F 0.863 0.091 0.729
F 0.372 0.714 0.372
F 0.995 0.779 0.653
Au has 1 to 5 F at 1.92–3.58 Å.

The relaxation of AuF on the coarser k-mesh, printed by the script:
step   energy/eV  volume/Å³  force/(eV/Å)  pressure/GPa  cycles
   1  -860.04775    485.971        0.5781         2.543       9
   2  -860.02283     495.75        0.5682         1.242      15
   3  -860.18047    488.525        0.0612        -0.008      14
   4  -860.18321    490.177        0.0619         -0.03      16
   5  -860.19229    490.092        0.0234        -0.125      12

VASP's OSZICAR for AuF, on the final 5×5×4 k-mesh:
       N       E                     dE             d eps       ncg     rms          rms(c)
DAV:   1    -0.860318335123E+03   -0.86032E+03   -0.92950E+00 43328   0.190E+01    0.171E+01
DAV:   2    -0.860207749159E+03    0.11059E+00   -0.58635E-01 47560   0.858E+00    0.101E+01
DAV:   3    -0.860205148976E+03    0.26002E-02   -0.13657E-01 47192   0.298E+00    0.487E+00
DAV:   4    -0.860207583631E+03   -0.24347E-02   -0.20782E-02 44848   0.122E+00    0.125E+00
DAV:   5    -0.860206177156E+03    0.14065E-02   -0.44553E-03 47736   0.845E-01    0.349E-01
DAV:   6    -0.860206177438E+03   -0.28155E-06   -0.15552E-03 49368   0.266E-01    0.217E-01
DAV:   7    -0.860206204371E+03   -0.26933E-04   -0.10250E-04 37824   0.102E-01    0.647E-02
DAV:   8    -0.860206206194E+03   -0.18224E-05   -0.86909E-06 16480   0.494E-02
   1 F= -.86020621E+03 E0= -.86020252E+03  d E =-.736290E-02

Rb2CaAuF5, as DFT relaxed it:
P2/m; a 7.276, b 3.462, c 13.843, α 90.0, β 105.2, γ 90.0
Rb 2n 0.380 0.500 0.764
Rb 2n 0.853 0.500 0.742
Ca 1f 0.000 0.500 0.500
Ca 1g 0.500 0.000 0.500
Au 2m 0.219 0.000 0.988
F 2m 0.064 0.000 0.611
F 2n 0.294 0.500 0.483
F 2m 0.447 0.000 0.338
F 2m 0.307 0.000 0.137
F 2m 0.145 0.000 0.838
Rb has 8 or 9 F at 2.74–3.20 Å; Ca has 6 F at 2.17–2.28 Å; Au has 2 F at 1.99–2.00 Å.

The relaxation of Rb2CaAuF5 on the coarser k-mesh, printed by the script:
step   energy/eV  volume/Å³  force/(eV/Å)  pressure/GPa  cycles
   1  -265.59951    339.826        0.2885         -0.03      12
   2  -265.59704    333.074        0.2929          0.76      17
   3  -265.61666     336.37        0.0261         0.063      22
   4  -265.61739    336.458        0.0123         0.003      23

VASP's OSZICAR for Rb2CaAuF5, on the final 7×4×2 k-mesh:
       N       E                     dE             d eps       ncg     rms          rms(c)
DAV:   1    -0.265719724690E+03   -0.26572E+03   -0.55478E+00  8479   0.200E+01    0.697E+01
DAV:   2    -0.265637585394E+03    0.82139E-01   -0.79028E-01  9640   0.938E+00    0.418E+01
DAV:   3    -0.265617953679E+03    0.19632E-01   -0.22388E-01  9544   0.354E+00    0.644E+00
DAV:   4    -0.265613848561E+03    0.41051E-02   -0.44026E-02  9912   0.187E+00    0.138E+00
DAV:   5    -0.265614968744E+03   -0.11202E-02   -0.12419E-02 10008   0.716E-01    0.308E+00
DAV:   6    -0.265614888154E+03    0.80590E-04   -0.50734E-03  9856   0.448E-01    0.874E-01
DAV:   7    -0.265614978138E+03   -0.89983E-04   -0.12689E-03 10016   0.267E-01    0.885E-01
DAV:   8    -0.265614992883E+03   -0.14746E-04   -0.45822E-04  9896   0.136E-01    0.219E-01
DAV:   9    -0.265614993460E+03   -0.57703E-06   -0.14849E-04  9384   0.899E-02    0.162E-01
DAV:  10    -0.265614995909E+03   -0.24485E-05   -0.49820E-05  6568   0.447E-02
   1 F= -.26561500E+03 E0= -.26561500E+03  d E =-.800105E-86

RbAuF4, as DFT relaxed it:
I4/mcm; a 6.042, b 6.042, c 12.011, α 90.0, β 90.0, γ 90.0
Rb 4a 0.500 0.500 0.250
Au 4d 0.500 0.000 0.500
F 16l 0.161 0.339 0.113
Rb has 8 F at 2.80 Å; Au has 4 F at 1.93 Å.

The relaxation of RbAuF4 on the coarser k-mesh, printed by the script:
step   energy/eV  volume/Å³  force/(eV/Å)  pressure/GPa  cycles
   1  -176.40883    227.817        0.0092        -0.753      11
   2  -176.42503    223.288        0.0048        -0.277      21
   3  -176.43381    219.284        0.0125         0.098      18
   4  -176.43439    219.239        0.0066         0.026      21

VASP's OSZICAR for RbAuF4, on the final 4×4×4 k-mesh:
       N       E                     dE             d eps       ncg     rms          rms(c)
DAV:   1    -0.176455778142E+03   -0.17646E+03   -0.25040E+00  3068   0.157E+01    0.202E+01
DAV:   2    -0.176437645343E+03    0.18133E-01   -0.23169E-01  3816   0.586E+00    0.156E+01
DAV:   3    -0.176445170831E+03   -0.75255E-02   -0.11490E-01  3628   0.299E+00    0.183E+01
DAV:   4    -0.176435840889E+03    0.93299E-02   -0.48757E-02  3720   0.162E+00    0.912E-01
DAV:   5    -0.176436668038E+03   -0.82715E-03   -0.77327E-03  3704   0.633E-01    0.871E-01
DAV:   6    -0.176436895767E+03   -0.22773E-03   -0.26091E-03  3824   0.222E-01    0.117E+00
DAV:   7    -0.176436915233E+03   -0.19466E-04   -0.46164E-04  3564   0.128E-01    0.623E-01
DAV:   8    -0.176436919871E+03   -0.46379E-05   -0.56721E-05  2752   0.420E-02    0.354E-01
DAV:   9    -0.176436930797E+03   -0.10926E-04   -0.56287E-05  2524   0.378E-02    0.283E-01
DAV:  10    -0.176436927370E+03    0.34271E-05   -0.10283E-05  1904   0.255E-02
   1 F= -.17643693E+03 E0= -.17643693E+03  d E =-.303684E-20

RbF, as DFT relaxed it:
Fm-3m; a 5.595, b 5.595, c 5.595, α 90.0, β 90.0, γ 90.0
Rb 4a 0.000 0.000 0.000
F 4b 0.500 0.000 0.000
Rb has 6 F at 2.80 Å.

The relaxation of RbF on the coarser k-mesh, printed by the script:
step  energy/eV  volume/Å³  force/(eV/Å)  pressure/GPa  cycles
   1  -24.49547     44.663             0        -0.603       9
   2  -24.49707     43.775             0          0.02      12

VASP's OSZICAR for RbF, on the final 7×7×7 k-mesh:
       N       E                     dE             d eps       ncg     rms          rms(c)
DAV:   1    -0.244984874061E+02   -0.24498E+02   -0.26954E-01  1360   0.251E+00    0.429E+00
DAV:   2    -0.244972652112E+02    0.12222E-02   -0.17922E-02  2240   0.725E-01    0.225E+00
DAV:   3    -0.244971935585E+02    0.71653E-04   -0.55967E-03  1840   0.242E-01    0.264E+00
DAV:   4    -0.244969980265E+02    0.19553E-03   -0.77911E-04  2048   0.879E-02    0.518E-01
DAV:   5    -0.244971034469E+02   -0.10542E-03   -0.25772E-04  2192   0.568E-02    0.837E-01
DAV:   6    -0.244970865750E+02    0.16872E-04   -0.81025E-05  2016   0.229E-02    0.380E-02
DAV:   7    -0.244970861649E+02    0.41015E-06   -0.17853E-06  1600   0.550E-03
   1 F= -.24497086E+02 E0= -.24497086E+02  d E =-.249879E-35

Au3F8, as DFT relaxed it:
P21/c; a 5.126, b 10.652, c 7.642, α 90.0, β 132.1, γ 90.0
Au 4e 0.731 0.319 0.046
Au 2b 0.500 0.000 0.000
F 4e 0.626 0.478 0.893
F 4e 0.962 0.901 0.142
F 4e 0.857 0.345 0.702
F 4e 0.424 0.269 0.251
Au has 4 F at 1.92–2.16 Å.

The relaxation of Au3F8 on the coarser k-mesh, printed by the script:
step   energy/eV  volume/Å³  force/(eV/Å)  pressure/GPa  cycles
   1  -365.99343    337.036        0.1444        -1.691      22
   2  -366.07007    330.326        0.1604        -1.379      12
   3  -366.14504    323.681        0.1338        -1.112      13
   4  -366.21986    315.363        0.0675         -0.58      14
   5  -366.24334    307.229         0.069        -0.183      14
   6  -366.24844    307.026        0.0226         0.131      12
   7  -366.24904    309.718        0.0185        -0.049      14

VASP's OSZICAR for Au3F8, on the final 5×4×2 k-mesh:
       N       E                     dE             d eps       ncg     rms          rms(c)
DAV:   1     0.666544978055E+04    0.66654E+04   -0.11673E+05 13376   0.241E+03
DAV:   2     0.825386914001E+03   -0.58401E+04   -0.54771E+04 12336   0.125E+03
DAV:   3    -0.347902185268E+03   -0.11733E+04   -0.11169E+04 23428   0.682E+02
DAV:   4    -0.492323167248E+03   -0.14442E+03   -0.13989E+03 23000   0.291E+02
DAV:   5    -0.504831257821E+03   -0.12508E+02   -0.12345E+02 24528   0.837E+01
DAV:   6    -0.505397919766E+03   -0.56666E+00   -0.56131E+00 23048   0.183E+01    0.631E+01
DAV:   7    -0.373942746235E+03    0.13146E+03   -0.60346E+01 22088   0.803E+01    0.436E+01
DAV:   8    -0.366210528640E+03    0.77322E+01   -0.26831E+01 24640   0.486E+01    0.432E+01
DAV:   9    -0.366599349952E+03   -0.38882E+00   -0.21435E+00 23320   0.938E+00    0.417E+01
DAV:  10    -0.366317526353E+03    0.28182E+00   -0.16094E+00 21808   0.140E+01    0.186E+01
DAV:  11    -0.366277779291E+03    0.39747E-01   -0.79507E-01 23384   0.780E+00    0.602E+00
DAV:  12    -0.366256569653E+03    0.21210E-01   -0.20507E-01 23888   0.314E+00    0.347E+00
DAV:  13    -0.366251028456E+03    0.55412E-02   -0.23374E-02 24264   0.130E+00    0.245E+00
DAV:  14    -0.366246589944E+03    0.44385E-02   -0.19381E-02 22176   0.120E+00    0.149E+00
DAV:  15    -0.366252150533E+03   -0.55606E-02   -0.13775E-02 21720   0.705E-01    0.451E-01
DAV:  16    -0.366252667439E+03   -0.51691E-03   -0.16122E-03 22432   0.413E-01    0.310E-01
DAV:  17    -0.366252900835E+03   -0.23340E-03   -0.25968E-04 23520   0.125E-01    0.147E-01
DAV:  18    -0.366252945161E+03   -0.44326E-04   -0.12705E-04 21304   0.127E-01    0.542E-02
DAV:  19    -0.366252943554E+03    0.16074E-05   -0.88934E-06  8560   0.550E-02
   1 F= -.36625294E+03 E0= -.36625294E+03  d E =-.607306E-86  mag=     2.0003

The lowest states of the two searches for RbAuF2, in the potential:
group   atoms  Å³/atom  meV/atom
P4/mmm      4    20.35       0.0
P4/mmm      4    20.35       0.0
Pbam       16    19.48      12.6
Pbam       16    19.48      12.6
C2         16    20.08      12.8
P2/m       20    19.69      13.2
C2/c       16    20.27      15.0
P21/c      16    21.05      15.0
P21/c      16    21.05      15.0
Cmcm       16    19.50      15.5
C2/m        8    20.84      15.8
Pnma       16    19.95      17.6

The lowest of them:
P4/mmm; a 3.480, b 3.480, c 6.723, α 90.0, β 90.0, γ 90.0
Rb 1a 0.000 0.000 0.000
Au 1d 0.500 0.500 0.500
F 2h 0.500 0.500 0.795
Rb has 8 F at 2.82 Å; Au has 2 F at 1.98 Å.

The lowest states of the two searches for KAuF2, in the potential:
group   atoms  Å³/atom  meV/atom
P-1        64    17.43       0.0
P1         64    17.32       1.3
P1         64    17.49       3.6
P1         64    17.45       3.9
P1         64    17.38       4.3
P1         64    17.28       4.7
P4/mmm      4    17.75       9.6
C2/m        8    18.59      26.0
R-3        12    19.65      29.7
C2/c       16    19.50      32.9
P-1        24    18.52      34.5
P-62m      24    20.70      34.5

The lowest of them:
P1; a 6.982, b 7.411, c 21.598, α 90.6, β 91.3, γ 93.0
K 0.517 0.986 0.852
K 0.264 0.198 0.285
K 0.936 0.660 0.140
K 0.522 0.490 0.852
K 0.190 0.446 0.707
K 0.780 0.430 0.273
K 0.420 0.937 0.147
K 0.032 0.207 0.847
K 0.677 0.722 0.709
K 0.286 0.692 0.286
K 0.932 0.155 0.140
K 0.034 0.708 0.846
K 0.167 0.952 0.706
K 0.777 0.922 0.284
K 0.422 0.438 0.146
K 0.674 0.215 0.720
Au 0.883 0.195 0.557
Au 0.460 0.045 0.438
Au 0.727 0.323 0.996
Au 0.227 0.321 0.496
Au 0.469 0.048 0.556
Au 0.868 0.196 0.439
Au 0.227 0.323 0.996
Au 0.571 0.448 0.436
Au 0.994 0.598 0.555
Au 0.351 0.692 0.497
Au 0.727 0.823 0.996
Au 0.103 0.951 0.495
Au 0.586 0.448 0.554
Au 0.984 0.595 0.437
Au 0.227 0.823 0.996
Au 0.727 0.822 0.496
F 0.853 0.465 0.782
F 0.103 0.927 0.216
F 0.737 0.258 0.909
F 0.117 0.414 0.071
F 0.900 0.145 0.019
F 0.554 0.501 0.973
F 0.965 0.194 0.651
F 0.461 0.974 0.344
F 0.344 0.215 0.780
F 0.600 0.180 0.210
F 0.336 0.232 0.922
F 0.378 0.193 0.055
F 0.717 0.388 0.083
F 0.075 0.452 0.938
F 0.488 0.984 0.649
F 0.928 0.195 0.343
F 0.854 0.959 0.781
F 0.109 0.430 0.212
F 0.739 0.760 0.909
F 0.118 0.915 0.070
F 0.901 0.645 0.019
F 0.553 0.001 0.973
F 0.992 0.670 0.649
F 0.489 0.450 0.341
F 0.351 0.718 0.777
F 0.599 0.686 0.212
F 0.336 0.731 0.922
F 0.377 0.693 0.055
F 0.714 0.886 0.083
F 0.077 0.953 0.938
F 0.526 0.450 0.649
F 0.965 0.660 0.343
K has 6 to 8 F at 2.52–2.89 Å; Au has 0 to 4 F at 1.90–2.11 Å; Au–Au contacts of 2.54–2.55 Å.

The lowest states of the two searches for RbAuF3, in the potential:
group  atoms  Å³/atom  meV/atom
P21       20    18.78       0.0
P-1       20    17.79       6.2
P-1       20    17.80       6.2
P-1       10    18.00       7.1
P21       20    18.92      10.0
P21       20    18.93      10.0
P21       20    18.29      10.4
P21       20    19.37      10.7
P1        40    18.81      11.5
P-1       20    18.82      13.0
P-1       30    18.11      13.6
P-1       10    17.50      14.1

The lowest of them:
P21; a 3.988, b 6.787, c 13.889, α 90.0, β 92.7, γ 90.0
Rb 2a 0.539 0.864 0.085
Rb 2a 0.274 0.217 0.591
Au 2a 0.148 0.190 0.310
Au 2a 0.924 0.906 0.833
F 2a 0.968 0.074 0.954
F 2a 0.228 0.001 0.424
F 2a 0.061 0.963 0.228
F 2a 0.264 0.063 0.774
F 2a 0.770 0.915 0.607
F 2a 0.578 0.755 0.892
Rb has 7 or 9 F at 2.71–3.18 Å; Au has 3 F at 1.93–2.06 Å; Au–Au contacts of 2.47 Å.

The lowest states of the two searches for KAuF3, in the potential:
group  atoms  Å³/atom  meV/atom
P1        20    17.38       0.0
Cc        20    17.26       0.4
P-1       10    16.46       2.8
P-1       10    16.46       2.8
P-1       20    16.29       7.6
Fdd2      20    18.02       8.1
Fdd2      20    18.03       8.1
P21       20    17.23       9.0
P21       20    17.23       9.0
P1        20    16.74      10.3
P21       20    18.25      13.7
P1        20    17.98      15.6

The lowest of them:
P1; a 3.935, b 6.493, c 13.619, α 90.0, β 92.6, γ 90.0
K 0.601 0.615 0.339
K 0.920 0.927 0.842
K 0.742 0.427 0.671
K 0.068 0.115 0.174
Au 0.504 0.627 0.065
Au 0.225 0.886 0.588
Au 0.438 0.385 0.925
Au 0.161 0.127 0.449
F 0.879 0.037 0.653
F 0.784 0.537 0.860
F 0.259 0.696 0.707
F 0.566 0.403 0.158
F 0.219 0.350 0.541
F 0.443 0.850 0.972
F 0.571 0.839 0.177
F 0.403 0.196 0.807
F 0.093 0.230 0.990
F 0.098 0.339 0.337
F 0.570 0.730 0.524
F 0.103 0.904 0.355
K has 7 or 8 F at 2.60–2.87 Å; Au has 3 F at 1.92–2.07 Å; Au–Au contacts of 2.47 Å.

The lowest states of the two searches for AuF, in the potential:
group  atoms  Å³/atom  meV/atom
P1        32    15.19       0.0
P1        32    15.21       0.4
P-1       32    15.31       0.7
Cm        32    15.28       4.6
P-1       32    15.24       4.7
C2/c      32    14.49       7.7
P-1       24    14.38       7.7
P-1        8    14.23       8.3
C2/c      16    14.23       8.5
P1        32    14.36      16.5
P1        24    14.90      21.5
P21       16    15.33      30.6

The lowest of them:
P1; a 7.179, b 7.702, c 9.617, α 67.1, β 87.6, γ 82.7
Au 0.206 0.229 0.528
Au 0.874 0.775 0.018
Au 0.885 0.526 0.872
Au 0.213 0.550 0.018
Au 0.695 0.762 0.484
Au 0.530 0.760 0.868
Au 0.256 0.150 0.169
Au 0.892 0.377 0.168
Au 0.190 0.742 0.518
Au 0.901 0.128 0.018
Au 0.530 0.614 0.162
Au 0.238 0.284 0.879
Au 0.700 0.234 0.554
Au 0.564 0.355 0.018
Au 0.217 0.890 0.029
Au 0.558 0.006 0.020
F 0.037 0.890 0.344
F 0.350 0.602 0.692
F 0.883 0.197 0.412
F 0.514 0.260 0.694
F 0.638 0.994 0.313
F 0.756 0.528 0.657
F 0.302 0.087 0.409
F 0.115 0.371 0.647
F 0.144 0.447 0.346
F 0.263 0.008 0.708
F 0.772 0.636 0.351
F 0.606 0.883 0.622
F 0.529 0.365 0.385
F 0.866 0.099 0.721
F 0.377 0.714 0.378
F 0.999 0.773 0.656
Au has 0 to 4 F at 1.90–3.56 Å; Au–Au contacts of 2.57 Å.

The lowest states of the two searches for CaAu2F4, in the potential:
group   atoms  Å³/atom  meV/atom
Pc         28    14.93       0.0
P1         28    14.56       1.8
P1         28    14.93       6.0
Pc         28    14.80       6.0
P1         28    14.93       6.4
P1         28    14.91       6.6
I4/mcm     14    14.62      13.3
C2/c       28    14.57      20.3
P2/c       14    14.49      25.5
Pc         28    14.63      26.1
P4/mbm     14    14.79      26.5
P-1        28    14.59      26.5

The lowest of them:
Pc; a 14.202, b 5.426, c 5.452, α 90.0, β 95.7, γ 90.0
Ca 2a 0.173 0.750 0.268
Ca 2a 0.980 0.250 0.218
Au 2a 0.375 0.249 0.319
Au 2a 0.652 0.562 0.807
Au 2a 0.782 0.748 0.163
Au 2a 0.652 0.937 0.448
F 2a 0.092 0.029 0.021
F 2a 0.469 0.578 0.665
F 2a 0.470 0.923 0.018
F 2a 0.275 0.927 0.973
F 2a 0.903 0.439 0.889
F 2a 0.092 0.471 0.472
F 2a 0.275 0.574 0.617
F 2a 0.903 0.062 0.507
Ca has 8 F at 2.23–2.66 Å; Au has 1 to 4 F at 1.89–2.75 Å.

The lowest states of the two searches for CaAuF3, in the potential:
group  atoms  Å³/atom  meV/atom
Cmce      20    14.20       0.0
Cmce      20    14.20       0.0
Aea2      40    14.20       5.2
C2/c      20    14.12       8.4
P2/c      20    14.11       9.0
Pcca      20    14.22       9.6
Pcca      20    14.22       9.6
Pban      40    14.20      10.0
Pc        40    14.19      10.7
P1        20    14.14      44.9
Cm        60    14.57      56.2
P-1       40    14.60      56.4

The lowest of them:
Cmce; a 18.444, b 5.553, c 5.546, α 90.0, β 90.0, γ 90.0
Ca 8d 0.322 0.500 0.000
Au 8f 0.500 0.187 0.189
F 16g 0.390 0.693 0.305
F 8e 0.250 0.260 0.250
Ca has 8 F at 2.33–2.40 Å; Au has 2 F at 2.03 Å.

The lowest states of the two searches for RbCaAuF4, in the potential:
group  atoms  Å³/atom  meV/atom
Pmna      28    19.65       0.0
Pmna      28    19.65       0.0
Cmce      28    19.63       0.2
Cmce      28    19.63       0.2
Imma      28    19.71       0.5
C2/c      28    19.69       0.8
P1        56    19.64       2.0
P-1       42    19.66       2.2
P-1       42    19.66       2.2
P2        56    19.19       6.1
P-1       56    19.22       6.2
P2        56    19.19       6.2

The lowest of them:
Pmna; a 8.643, b 9.957, c 6.392, α 90.0, β 90.0, γ 90.0
Rb 4h 0.000 0.839 0.256
Ca 4g 0.750 0.152 0.250
Au 4f 0.771 0.500 0.000
F 4e 0.718 0.000 0.500
F 4h 0.000 0.860 0.692
F 8i 0.729 0.301 0.518
Rb has 10 F at 2.79–3.31 Å; Ca has 6 F at 2.20–2.27 Å; Au has 2 F at 1.99 Å.

The lowest states of the two searches for Rb2CaAuF5, in the potential:
group  atoms  Å³/atom  meV/atom
P2/m      18    18.88       0.0
C2/m      18    19.78       4.0
Pmma      18    19.82       4.8
Pmma      18    19.83       4.8
P2/m      18    18.87       4.8
P2/m      18    18.88       4.8
Pm        18    19.82       6.4
Pmm2      18    19.87       8.4
Cc        36    18.88       8.9
Cc        18    19.71      17.8
Pm        27    20.07      19.0
P-1       54    19.80      21.2

The lowest of them:
P2/m; a 7.298, b 3.480, c 13.831, α 90.0, β 104.7, γ 90.0
Rb 2n 0.621 0.500 0.241
Rb 2n 0.108 0.500 0.252
Ca 1h 0.500 0.500 0.500
Ca 1c 0.000 0.000 0.500
Au 2m 0.246 0.000 0.013
F 2m 0.456 0.000 0.390
F 2n 0.810 0.500 0.515
F 2m 0.101 0.000 0.662
F 2m 0.180 0.000 0.865
F 2m 0.317 0.000 0.161
Rb has 8 or 9 F at 2.75–3.27 Å; Ca has 6 F at 2.18–2.28 Å; Au has 2 F at 1.97–1.99 Å.

The lowest states of the two searches for RbCa2AuF6, in the potential:
group  atoms  Å³/atom  meV/atom
P2/c      20    16.99       0.0
C2/m      60    16.87       4.4
P-1       20    17.23       4.6
C2/m      60    16.92       5.4
C2/m      60    16.96       6.9
P-1       20    17.39       7.4
P-1       20    17.40       7.4
C2/m      20    17.20       8.2
P-1       20    17.75       9.2
Pmma      20    17.25      11.6
Cm        20    16.15      12.8
P1        20    16.22      14.2

The lowest of them:
P2/c; a 6.830, b 8.243, c 6.693, α 90.0, β 115.6, γ 90.0
Rb 2e 0.000 0.848 0.250
Ca 4g 0.253 0.595 0.988
Au 2d 0.500 0.000 0.500
F 4g 0.243 0.877 0.988
F 4g 0.372 0.622 0.362
F 4g 0.112 0.374 0.112
Rb has 8 F at 2.86–2.97 Å; Ca has 7 F at 2.27–2.37 Å; Au has 2 F at 2.00 Å.

The lowest states of the two searches for Rb2AuF3, in the potential:
group   atoms  Å³/atom  meV/atom
P1         36    22.43       0.0
Cmcm       12    20.96       0.5
P4/mmm      6    19.60       1.9
P4/mmm      6    19.60       1.9
P1         18    19.60       2.3
P4/mmm     12    19.60       2.5
P4/mmm     12    19.60       2.5
C2/c       24    21.89       3.6
Pc         24    21.88       3.6
P1         36    23.06       4.3
Cm         36    23.07       4.3
P-1        24    23.19       5.0

The lowest of them:
P1; a 6.978, b 6.979, c 19.558, α 100.1, β 90.1, γ 120.0
Rb 0.834 0.791 0.835
Rb 0.554 0.566 0.996
Rb 0.717 0.563 0.487
Rb 0.604 0.007 0.161
Rb 0.501 0.125 0.836
Rb 0.220 0.896 0.996
Rb 0.384 0.896 0.486
Rb 0.283 0.346 0.162
Rb 0.164 0.451 0.824
Rb 0.890 0.232 0.996
Rb 0.071 0.270 0.547
Rb 0.943 0.668 0.161
Au 0.001 0.413 0.338
Au 0.589 0.346 0.666
Au 0.716 0.842 0.338
Au 0.113 0.827 0.666
Au 0.287 0.128 0.337
Au 0.631 0.869 0.666
F 0.691 0.286 0.575
F 0.486 0.406 0.758
F 0.968 0.376 0.235
F 0.034 0.467 0.440
F 0.249 0.619 0.079
F 0.523 0.839 0.914
F 0.468 0.677 0.575
F 0.142 0.753 0.757
F 0.648 0.735 0.235
F 0.768 0.931 0.440
F 0.916 0.953 0.079
F 0.194 0.181 0.914
F 0.082 0.901 0.575
F 0.796 0.063 0.758
F 0.288 0.055 0.235
F 0.303 0.200 0.440
F 0.582 0.285 0.078
F 0.865 0.510 0.914
Rb has 6 F at 2.70–2.87 Å; Au has 2 F at 1.97–1.99 Å.

The lowest states of the two searches for KRbAu2F4, in the potential:
group  atoms  Å³/atom  meV/atom
P2/m      16    19.06       0.0
Pmmm       8    19.08       0.0
Pmmm       8    19.08       0.0
P2/m      32    19.03       0.0
P-1       16    19.05       0.1
Cmmm      16    19.01       0.3
Cmmm       8    19.01       0.3
Cmmm       8    19.01       0.3
P2        24    19.06       0.4
Pmmm      24    19.02       0.6
P1        32    19.07       0.9
P21/m     16    19.10       1.3

The lowest of them:
P2/m; a 6.690, b 3.362, c 13.561, α 90.0, β 90.1, γ 90.0
K 2m 0.499 0.000 0.880
Rb 2m 0.501 0.000 0.370
Au 1b 0.000 0.500 0.000
Au 2n 0.001 0.500 0.236
Au 1f 0.000 0.500 0.500
F 2n 0.702 0.500 0.763
F 2n 0.702 0.500 0.000
F 2n 0.704 0.500 0.237
F 2n 0.704 0.500 0.501
K has 8 F at 2.69–2.70 Å; Rb has 8 F at 2.80–2.81 Å; Au has 2 F at 1.98–1.99 Å.
